# Local structure and the atoms' vibrations: Sr3Sn2Mo7O28, polymorph S45

The nominal charges in Sr3Sn2Mo7O28 are Sr +2, Sn +4, Mo +6 and O -2.

Local structure and the atoms' vibrations of polymorph S45: near contacts, from the learned potential's harmonic phonons
| Pair | Contacts in the primitive cell | Mean length (Å) | Static variance (Å²) | Thermal σ² at 20 K (Å²) | At 300 K | Range of lengths (Å) | Range of σ² at 300 K |
| --- | --- | --- | --- | --- | --- | --- | --- |
| Sr–O | 19 | 2.545 | 0.0061 | 0.0041 | 0.0113 | 2.431 to 2.736 | 0.0064 to 0.0324 |
| Mo–O | 28 | 1.768 | 0.0019 | 0.0014 | 0.0016 | 1.712 to 1.890 | 0.0013 to 0.0024 |
| Sn–O | 12 | 2.028 | 0.0002 | 0.0021 | 0.0030 | 2.001 to 2.044 | 0.0027 to 0.0032 |

The atoms' vibrations in S45, where β is the reduced partition function ratio for a nominal isotope one unit heavier than the element's mean mass
| Element | Kinetic energy at 300 K (meV) | Mean force constant (N/m) | 1000 ln β per mass unit at 300 K | At 600 K |
| --- | --- | --- | --- | --- |
| O | 56.19 | 270 | 39.61 | 11.41 |
| Sr | 40.20 | 101 | 0.62 | 0.16 |
| Mo | 49.28 | 970 | 4.19 | 1.20 |
| Sn | 43.15 | 437 | 1.41 | 0.37 |

Limits and warnings
The motion is harmonic, so the peaks are symmetric. These values have no error bar of their own.
With the force constants interpolated between the supercell's own wave vectors, S45 has imaginary modes down to 0.23i THz, which are left out of any sum that meets them. At q = (1/8, 0, 0) in the conventional cell's reciprocal axes, interpolation gives 0.23i THz, and a supercell that holds that wave vector gives 0.28 THz. So that mode is an artefact of the interpolation.
In S45 46% of the rms force at 600 K isn't harmonic, so its values at that temperature and above are rough.
No separate long-range electric term is added to the phonons, so the splitting of longitudinal from transverse optical modes is missing at Γ and rough near it.

Wall time and hardware
The phonons, the pair distributions and the neutron spectra together, in the learned potential, for S45 (40 atoms in the cell): 70 s on one H100 and 20 CPU cores, both shared with up to five other calculations.
